# Powder patterns and thermal motion: LiInAgAuI6, polymorph S96

DFT here is VASP in r²SCAN+rVV10.

The nominal charges in LiInAgAuI6 are Li +1, In +3, Ag +1, Au +1 and I -1.

Conventional cell of polymorph S96 at 300 K, from DFT's static cell and the learned potential's expansion by zero-point and thermal motion together
| Space group | a (Å) | b | c | α (°) | β | γ |
| --- | --- | --- | --- | --- | --- | --- |
| P1 | 5.974 | 7.917 | 35.320 | 94.8 | 90.0 | 111.6 |

Its highest X-ray peaks from 2θ = 3.1° to 70°, simulated for a wavelength of 1.5406 Å and lines 0.12° wide, each given by the reflection that adds the most at its top
| h k l | d (Å) | 2θ (°) | Peak's height (highest = 100) |
| --- | --- | --- | --- |
| 0 0 2 | 17.588 | 5.02 | 87 |
| 0 1 2 | 6.559 | 13.49 | 33 |
| 1 1 −3 | 3.690 | 24.10 | 43 |
| 1 −2 3 | 3.660 | 24.30 | 100 |
| 0 1 −10 | 3.289 | 27.09 | 29 |
| 2 1 4 | 2.218 | 40.65 | 22 |

Mean square displacements in S96 at 300 K, in the learned potential (Å²)
| Li | Ag | In | I | Au |
| --- | --- | --- | --- | --- |
| 0.0499 | 0.0506 | 0.0328 | 0.0404 | 0.0385 |

Limits and warnings
Texture, absorption, anomalous scattering and diffuse scattering are left out.
The peaks' angles have no error bar, since the learned potential's relaxed structure is too far from DFT's for their lines to be compared.
Neutrons are strongly absorbed by natural In, and that absorption is left out.
For these phonons DFT's structure of S96 was relaxed afresh in the learned potential, which changed it by −3.0% in volume and up to 0.60 Å in an atom's place. Only the thermal motion and expansion come from the result, which can differ from the search's structure too.
In S96 64% of the rms force at 600 K isn't harmonic, so its values at that temperature and above are rough.
For Ag in S96 61% of the rms force isn't harmonic at 300 K, so that element's motion is rough from there.
No separate long-range electric term is added to the phonons, so the splitting of longitudinal from transverse optical modes is missing at Γ and rough near it.
